# A search for surface states for S17: YMnCNO3

Its self-consistent runs, the preliminary ones and those for corrections included. Energies and band edges depend on the cutoff and k-points, and different programs and functionals share no zero. A gap that is reported also takes in k-points off these meshes
| Program | Functional | Cutoff (eV) | Cell | Å³/atom | k-points | Energy (eV) | Band edges on its mesh (eV) | Pressure (GPa) | Largest force (eV/Å) |
| --- | --- | --- | --- | --- | --- | --- | --- | --- | --- |
| Our DFT code | r2scan+rvv10 (spin) | 500 | Y4Mn4C4O12N4 | 12.134 | 16 | −40435.56578 | 9.1990 11.4911 | −0.552 | 0.3519 |
| Our DFT code | r2scan+rvv10 (spin) | 500 | Y4Mn4C4O12N4 | 12.134 | 71 | −40435.56576 | 9.1988 11.4911 | −0.552 | 0.3519 |
| Our DFT code | r2scan+rvv10 (spin) | 500 | Y4Mn4C4O12N4 | 12.134 | 71 | −40435.56576 | 9.1988 11.4911 |  |  |
| Our DFT code | r2scan+rvv10 (spin) | 500 | Y8O24Mn8N8C8 | 18.513 | 10 | −80862.84911 |  | −1.624 | 3.7128 |
| Our DFT code | r2scan+rvv10 (spin) | 500 | Y4Mn4C4O12N4 | 12.134 | 20 | −40435.56569 | 9.1882 11.4911 | −0.552 | 0.3519 |
| Our DFT code | r2scan+rvv10 (spin) | 500 | Y8O24Mn8N8C8 | 18.513 | 66 | −80862.84687 |  | −1.620 | 3.7330 |
| Our DFT code | r2scan+rvv10 (spin) | 500 | Y4Mn4C4O12N4 | 12.134 | 322 | −40435.56574 | 9.1989 11.4911 | −0.552 | 0.3519 |
| Our DFT code | r2scan+rvv10 (spin) | 500 | Y4O12Mn4N4C4 | 24.893 | 8 | −40430.91593 |  | 0.593 | 1.1806 |
| Our DFT code | r2scan+rvv10 (spin) | 500 | Y4O12Mn4N4C4 | 24.893 | 34 | −40430.92095 |  | 0.555 | 1.1415 |
| Our DFT code | r2scan+rvv10 (spin) | 500 | Y4O12Mn4N4C4 | 24.893 | 66 | −40430.92003 |  | 0.555 | 1.1417 |
| Our DFT code | r2scan+rvv10 (spin) | 500 | Y8O24Mn8N8C8 | 18.513 | 34 | −80866.58714 |  | 0.143 | 0.3935 |
| Our DFT code | r2scan+rvv10 (spin) | 500 | Y8O24Mn8N8C8 | 18.513 | 66 | −80866.58641 |  | 0.143 | 0.3936 |
| Our DFT code | r2scan+rvv10 (spin) | 500 | Y4Mn4C4O12N4 | 12.134 | 14 | −40435.56564 | 9.1987 11.4911 | −0.552 | 0.3519 |
